# Phonons of F1-1 in DFT: Zn4Cu5Si2

Calculated with VASP (r²SCAN+rVV10) and phonopy.

## The displacements

| Run | Atom | Displacement (Å) | Energy above the undisplaced cell (meV) | Restoring force over displacement (eV/Å²) | Electronic steps |
| --- | --- | --- | --- | --- | --- |
| 1 | Si 1 | −0.0099 −0.0095 −0.0145 | 2.50 | 8.856 | 14 |
| 2 | Si 1 | −0.0200 0.0000 −0.0000 | 1.73 | 10.394 | 15 |
| 3 | Si 5 | −0.0099 −0.0095 −0.0145 | 2.86 | 8.999 | 14 |
| 4 | Si 5 | −0.0200 0.0000 −0.0000 | 2.00 | 9.214 | 15 |
| 5 | Cu 17 | 0.0000 −0.0200 0.0000 | 1.10 | 5.709 | 14 |
| 6 | Cu 17 | −0.0200 0.0000 −0.0000 | 1.13 | 5.686 | 14 |
| 7 | Cu 17 | −0.0099 −0.0095 −0.0145 | 0.68 | 5.907 | 14 |
| 8 | Cu 21 | −0.0099 −0.0095 −0.0145 | 1.49 | 6.066 | 14 |
| 9 | Cu 21 | −0.0200 0.0000 −0.0000 | 1.07 | 5.468 | 16 |
| 10 | Cu 29 | 0.0000 −0.0200 0.0000 | 1.07 | 5.476 | 14 |
| 11 | Cu 29 | −0.0200 0.0000 −0.0000 | 0.69 | 5.595 | 14 |
| 12 | Cu 29 | −0.0099 −0.0095 −0.0145 | 1.08 | 6.138 | 14 |
| 13 | Zn 57 | −0.0099 −0.0095 −0.0145 | 1.00 | 8.049 | 14 |
| 14 | Zn 57 | −0.0200 0.0000 −0.0000 | 1.20 | 6.723 | 14 |
| 15 | Zn 61 | −0.0099 −0.0095 −0.0145 | −0.01 | 3.817 | 14 |
| 16 | Zn 61 | −0.0200 0.0000 −0.0000 | 1.34 | 6.702 | 14 |
| 17 | Zn 73 | −0.0099 −0.0095 −0.0145 | 1.73 | 6.730 | 14 |
| 18 | Zn 73 | −0.0200 0.0000 −0.0000 | 1.83 | 7.116 | 14 |
| 19 | Zn 77 | −0.0099 −0.0095 −0.0145 | 0.66 | 6.241 | 14 |
| 20 | Zn 77 | −0.0200 0.0000 −0.0000 | 0.72 | 7.098 | 15 |
| 21 | Si 1 | 0.0099 0.0095 0.0145 | 1.03 | 9.049 | 14 |
| 22 | Si 1 | 0.0200 0.0000 0.0000 | 2.41 | 10.301 | 14 |
| 23 | Si 5 | 0.0099 0.0095 0.0145 | 0.70 | 9.026 | 15 |
| 24 | Si 5 | 0.0200 0.0000 0.0000 | 1.70 | 9.269 | 15 |
| 25 | Cu 17 | 0.0000 0.0200 0.0000 | 1.13 | 5.689 | 14 |
| 26 | Cu 17 | 0.0200 0.0000 0.0000 | 1.09 | 5.731 | 14 |
| 27 | Cu 17 | 0.0099 0.0095 0.0145 | 1.60 | 5.799 | 14 |
| 28 | Cu 21 | 0.0099 0.0095 0.0145 | 0.88 | 6.078 | 14 |
| 29 | Cu 29 | 0.0000 0.0200 0.0000 | 1.06 | 5.452 | 14 |
| 30 | Cu 29 | 0.0200 0.0000 0.0000 | 1.51 | 5.651 | 14 |
| 31 | Cu 29 | 0.0099 0.0095 0.0145 | 1.34 | 6.257 | 14 |
| 32 | Zn 57 | 0.0099 0.0095 0.0145 | 2.18 | 8.059 | 14 |
| 33 | Zn 57 | 0.0200 0.0000 0.0000 | 1.38 | 6.362 | 14 |
| 34 | Zn 61 | 0.0099 0.0095 0.0145 | 1.37 | 3.271 | 14 |
| 35 | Zn 61 | 0.0200 0.0000 0.0000 | 1.30 | 6.544 | 14 |
| 36 | Zn 73 | 0.0099 0.0095 0.0145 | 1.00 | 7.268 | 14 |
| 37 | Zn 73 | 0.0200 0.0000 0.0000 | 1.09 | 7.479 | 15 |
| 38 | Zn 77 | 0.0099 0.0095 0.0145 | 1.73 | 6.127 | 14 |
| 39 | Zn 77 | 0.0200 0.0000 0.0000 | 2.10 | 6.814 | 15 |
| 40 | Cu 21 | 0.0200 0.0000 0.0000 | 1.07 | 5.469 | 14 |

## The run that the report quotes

```
DAV:   9    -0.837574072750E+03   -0.29457E-04   -0.20333E-03 17216   0.444E-01    0.651E-02
DAV:  10    -0.837574113976E+03   -0.41226E-04   -0.45705E-04 15336   0.242E-01    0.571E-02
DAV:  11    -0.837574111803E+03    0.21728E-05   -0.69090E-05 16520   0.817E-02    0.483E-02
DAV:  12    -0.837574095083E+03    0.16720E-04   -0.27068E-05 14128   0.807E-02    0.226E-02
DAV:  13    -0.837574089075E+03    0.60077E-05   -0.12623E-05  9768   0.401E-02    0.722E-03
DAV:  14    -0.837574092613E+03   -0.35375E-05   -0.38928E-06  6224   0.233E-02    0.430E-03
DAV:  15    -0.837574093901E+03   -0.12886E-05   -0.35722E-06  6224   0.156E-02
   1 F= -.83757409E+03 E0= -.83754878E+03  d E =-.506267E-01
```

```
  FREE ENERGIE OF THE ION-ELECTRON SYSTEM (eV)
  ---------------------------------------------------
  free  energy   TOTEN  =      -837.57409390 eV

  energy  without entropy=     -837.52346718  energy(sigma->0) =     -837.54878054
 POSITION                                       TOTAL-FORCE (eV/Angst)
 -----------------------------------------------------------------------------------
     -4.42841     -2.79272     -2.80285         0.197490     -0.000000      0.060277
     -4.40841     -8.37816     -2.80283        -0.011145      0.000000      0.057166
    -10.24529     -2.79272     -2.80920        -0.012306      0.000000      0.057251
    -10.24529     -8.37816     -2.80920        -0.010223      0.000000      0.057789
    -12.99324    -11.17088     -2.95841        -0.006988     -0.004476      0.064148
    -12.99324     -5.58544     -2.95841        -0.006988      0.004476      0.064148
     -7.15635    -11.17088     -2.95204        -0.005182      0.005688      0.065001
     -7.15635     -5.58544     -2.95204        -0.005182     -0.005688      0.065001
     -4.50454    -11.17088     -5.60704         0.001012     -0.000436     -0.064573
     -4.50454     -5.58544     -5.60704         0.001012      0.000436     -0.064573
    -10.34142    -11.17088     -5.61341         0.001296      0.000145     -0.065699
    -10.34142     -5.58544     -5.61341         0.001296     -0.000145     -0.065699
    -13.08936    -13.96360     -5.76262         0.006433      0.000000     -0.053708
    -13.08936     -8.37816     -5.76262         0.010523     -0.000000     -0.057985
     -7.25248    -13.96360     -5.75625         0.004820      0.000000     -0.063930
     -7.25248     -8.37816     -5.75625         0.009747      0.000000     -0.059219
     -2.79740     -4.17770     -1.71098        -0.025243      0.028290     -0.056871
     -2.79740     -9.76314     -1.71098         0.002727     -0.000486     -0.036164
     -8.63428     -4.17770     -1.71735         0.002624     -0.000009     -0.035982
     -8.63428     -9.76314     -1.71735         0.002537      0.000937     -0.036619
     -2.91200    -12.58842     -4.27636        -0.009779      0.020156      0.011862
     -2.91200     -7.00298     -4.27636         0.000043      0.032704      0.000136
     -8.74889    -12.58842     -4.28273         0.001498      0.031376      0.000713
     -8.74889     -7.00298     -4.28273        -0.000490      0.032015      0.000271
    -14.70038    -12.57863     -6.85447        -0.003543     -0.000738      0.037132
    -14.70038     -6.99318     -6.85447        -0.003864     -0.000053      0.036691
     -8.86349    -12.57863     -6.84810        -0.003570     -0.000652      0.035952
     -8.86349     -6.99318     -6.84810        -0.003735      0.000209      0.036435
     -5.75079    -12.58006     -7.18217        -0.017894     -0.001065      0.006400
     -5.75079     -6.99462     -7.18217        -0.018706     -0.000429      0.005301
    -11.58767    -12.58006     -7.18854        -0.018187     -0.000464      0.005453
    -11.58767     -6.99462     -7.18854        -0.018570     -0.000449      0.005865
    -11.74699     -4.17626     -1.38328         0.018951      0.000906     -0.005193
    -11.74699     -9.76170     -1.38328         0.016908     -0.000474     -0.004981
     -5.91010     -4.17626     -1.37691         0.006013     -0.017102      0.010159
     -5.91010     -9.76170     -1.37691         0.017609      0.001259     -0.005488
    -11.74699     -1.40918     -1.38328         0.018951     -0.000906     -0.005193
    -11.74699     -6.99462     -1.38328         0.016908      0.000474     -0.004981
     -5.91010     -1.40918     -1.37691         0.006013      0.017102      0.010159
     -5.91010     -6.99462     -1.37691         0.017609     -0.001259     -0.005488
     -2.79740     -1.40774     -1.71098        -0.025243     -0.028290     -0.056871
     -2.79740     -6.99318     -1.71098         0.002727      0.000486     -0.036164
     -8.63428     -1.40774     -1.71735         0.002624      0.000009     -0.035982
     -8.63428     -6.99318     -1.71735         0.002537     -0.000937     -0.036619
     -5.75079    -15.34714     -7.18217        -0.017894      0.001065      0.006400
     -5.75079     -9.76170     -7.18217        -0.018706      0.000429      0.005301
    -11.58767    -15.34714     -7.18854        -0.018187      0.000464      0.005453
    -11.58767     -9.76170     -7.18854        -0.018570      0.000449      0.005865
    -14.70038    -15.34858     -6.85447        -0.003543      0.000738      0.037132
    -14.70038     -9.76314     -6.85447        -0.003864      0.000053      0.036691
     -8.86349    -15.34858     -6.84810        -0.003570      0.000652      0.035952
     -8.86349     -9.76314     -6.84810        -0.003735     -0.000209      0.036435
     -2.91200     -4.16790     -4.27636        -0.009779     -0.020156      0.011862
     -2.91200     -9.75334     -4.27636         0.000043     -0.032704      0.000136
     -8.74889     -4.16790     -4.28273         0.001498     -0.031376      0.000713
     -8.74889     -9.75334     -4.28273        -0.000490     -0.032015      0.000271
     -4.77669    -13.96360     -5.32003        -0.003749      0.000000     -0.041385
     -4.77669     -8.37816     -5.32003        -0.004250     -0.000000     -0.035607
    -10.61357    -13.96360     -5.32640        -0.004697      0.000000     -0.035382
    -10.61357     -8.37816     -5.32640        -0.004635     -0.000000     -0.036328
    -12.88437    -11.17088     -5.53855        -0.004144      0.000325     -0.048746
    -12.88437     -5.58544     -5.53855        -0.004144     -0.000325     -0.048746
     -7.04748    -11.17088     -5.53218        -0.004079     -0.000483     -0.048271
     -7.04748     -5.58544     -5.53218        -0.004079      0.000483     -0.048271
    -12.72108     -2.79272     -3.24542        -0.000319      0.000000      0.037430
    -12.72108     -8.37816     -3.24542         0.003858      0.000000      0.035645
     -6.88420     -2.79272     -3.23905        -0.055633      0.000000      0.021215
     -6.88420     -8.37816     -3.23905         0.003865     -0.000000      0.036797
     -4.61341    -11.17088     -3.02690         0.005278     -0.000618      0.049439
     -4.61341     -5.58544     -3.02690         0.005278      0.000618      0.049439
    -10.45029    -11.17088     -3.03327         0.004886     -0.000371      0.049028
    -10.45029     -5.58544     -3.03327         0.004886      0.000371      0.049028
    -13.27684    -13.96360     -8.48154         0.018782      0.000000      0.009448
    -13.27684     -8.37816     -8.48154         0.016632      0.000000      0.012675
     -7.43996    -13.96360     -8.47516         0.018009      0.000000      0.010456
     -7.43996     -8.37816     -8.47516         0.015405      0.000000      0.007341
     -4.22617    -11.17088     -0.07352        -0.035151      0.000161     -0.015419
     -4.22617     -5.58544     -0.07352        -0.035151     -0.000161     -0.015419
    -10.06305    -11.17088     -0.07989        -0.035331      0.000308     -0.015673
    -10.06305     -5.58544     -0.07989        -0.035331     -0.000308     -0.015673
     -4.22093     -2.79272     -0.08392        -0.017372      0.000000     -0.012400
     -4.22093     -8.37816     -0.08392        -0.018877      0.000000     -0.010157
    -10.05782     -2.79272     -0.09029        -0.018565      0.000000     -0.009964
    -10.05782     -8.37816     -0.09029        -0.019336      0.000000     -0.010490
    -13.27161    -11.17088     -8.49193         0.035459      0.000204      0.015321
    -13.27161     -5.58544     -8.49193         0.035459     -0.000204      0.015321
     -7.43472    -11.17088     -8.48556         0.035387     -0.000203      0.015904
     -7.43472     -5.58544     -8.48556         0.035387      0.000203      0.015904
 -----------------------------------------------------------------------------------
    total drift:                               -0.000195     -0.000001      0.000076
```

## Frequencies at the wave vectors that the supercell holds, in THz

(0.000, 0.500, 0.500): 1.53 1.77 2.03 2.29 2.36 2.40 2.45 2.45 2.58 2.59 2.60 3.06 3.08 3.11 3.12 3.29 3.37 3.42 3.52 3.53 3.65 3.81 3.87 4.03 4.08 4.24 4.30 4.31 4.46 4.51 4.55 4.58 4.63 4.70 4.75 4.82 4.85 5.05 5.07 5.26 5.29 5.40 5.55 5.65 5.80 5.91 6.06 6.09 6.28 6.56 6.62 6.70 6.82 6.83 8.37 8.59 8.76 8.96 9.04 9.12 9.17 9.46 9.69 9.88 10.08 10.26

(0.500, 0.500, 0.000): 1.57 1.63 1.79 1.84 2.24 2.39 2.56 2.62 2.68 2.71 2.97 2.99 3.01 3.03 3.13 3.16 3.17 3.26 3.34 3.51 3.54 3.57 3.66 3.66 3.80 3.99 4.04 4.05 4.34 4.35 4.35 4.54 4.70 4.72 4.81 4.98 5.42 5.48 5.52 5.62 5.75 5.80 5.83 5.85 5.86 5.96 6.05 6.18 6.23 6.37 6.57 6.60 6.61 6.68 8.46 8.56 8.82 8.96 9.00 9.08 9.32 9.53 9.78 9.99 10.21 10.28

(0.500, 0.000, 0.500): 1.62 1.65 1.79 1.92 2.25 2.27 2.40 2.68 2.70 2.73 2.88 3.00 3.04 3.14 3.23 3.36 3.46 3.50 3.55 3.57 3.72 3.76 3.98 4.10 4.16 4.21 4.23 4.30 4.30 4.32 4.43 4.50 4.55 4.68 4.72 4.84 4.93 5.11 5.12 5.13 5.48 5.51 5.55 5.77 5.89 5.94 5.94 6.04 6.08 6.24 6.54 6.63 6.66 6.88 8.28 8.60 8.68 8.93 8.98 9.13 9.29 9.48 9.67 9.95 10.04 10.29
